# Local structure and the atoms' vibrations: AgB3PbF12, polymorph S13

The nominal charges in AgB3PbF12 are Ag +1, B +3, Pb +2 and F -1.

Local structure and the atoms' vibrations of polymorph S13: near contacts, from the learned potential's harmonic phonons
| Pair | Contacts in the primitive cell | Mean length (Å) | Static variance (Å²) | Thermal σ² at 20 K (Å²) | At 300 K | Range of lengths (Å) | Range of σ² at 300 K |
| --- | --- | --- | --- | --- | --- | --- | --- |
| B–F | 24 | 1.397 | 0.0004 | 0.0024 | 0.0026 | 1.368 to 1.425 | 0.0023 to 0.0029 |
| Ag–F | 16 | 2.654 | 0.0455 | 0.0090 | 0.0606 | 2.398 to 2.974 | 0.0141 to 0.1755 |
| Pb–F from 2.50 Å | 20 | 2.634 | 0.0144 | 0.0053 | 0.0213 | 2.498 to 2.857 | 0.0127 to 0.0335 |
| Pb–F from 3.29 Å | 2 | 3.285 | 0.0000 | 0.0102 | 0.0660 | 3.285 to 3.285 | 0.0660 to 0.0660 |

The atoms' vibrations in S13, where β is the reduced partition function ratio for a nominal isotope one unit heavier than the element's mean mass
| Element | Kinetic energy at 300 K (meV) | Mean force constant (N/m) | 1000 ln β per mass unit at 300 K | At 600 K |
| --- | --- | --- | --- | --- |
| B | 91.06 | 618 | 171.23 | 53.33 |
| F | 51.33 | 226 | 24.28 | 6.87 |
| Ag | 39.24 | 41 | 0.16 | 0.04 |
| Pb | 39.30 | 91 | 0.10 | 0.03 |

Limits and warnings
The motion is harmonic, so the peaks are symmetric. These values have no error bar of their own.
With the force constants interpolated between the supercell's own wave vectors, S13 has imaginary modes down to 0.27i THz, which are left out of any sum that meets them. At q = (−1/13, −1/13, −1/13) in the conventional cell's reciprocal axes, interpolation gives 0.27i THz, and a supercell that holds that wave vector gives 0.25 THz. So that mode is an artefact of the interpolation.
In S13 57% of the rms force at 300 K isn't harmonic, so its values at that temperature and above are rough.
For Ag in S13 50% of the rms force isn't harmonic at 100 K, so that element's motion is rough from there.
No separate long-range electric term is added to the phonons, so the splitting of longitudinal from transverse optical modes is missing at Γ and rough near it.
The Ag–F shell has no clear end, as the next distance after 2.974 Å is 3.281 Å.
Neutrons are strongly absorbed by natural B, and that absorption is left out.

Wall time and hardware
The phonons, the pair distributions and the neutron spectra together, in the learned potential, for S13 (34 atoms in the cell): 60 s on one H100 and 20 CPU cores, both shared with up to five other calculations.
